# Powder patterns and thermal motion: Na9CaCu9Hg6Pd2Br36, polymorph S11

DFT here is VASP in r²SCAN+rVV10.

The nominal charges in Na9CaCu9Hg6Pd2Br36 are Na +1, Ca +2, Cu +1, Hg +2, Pd +2 and Br -1.

Conventional cell of polymorph S11 at 300 K, from DFT's static cell and the learned potential's expansion by zero-point and thermal motion together
| Space group | a (Å) | b | c | α (°) | β | γ |
| --- | --- | --- | --- | --- | --- | --- |
| P1 | 11.987 | 12.543 | 14.096 | 105.8 | 105.4 | 110.6 |

Its highest X-ray peaks from 2θ = 3.1° to 70°, simulated for a wavelength of 1.5406 Å and lines 0.12° wide, each given by the reflection that adds the most at its top
| h k l | d (Å) | 2θ (°) | Peak's height (highest = 100) |
| --- | --- | --- | --- |
| 1 0 1 | 6.709 | 13.19 | 97 |
| 1 0 −2 | 6.621 | 13.36 | 90 |
| 1 3 −2 | 3.346 | 26.62 | 100 |
| −1 3 2 | 2.981 | 29.95 | 78 |
| 1 −3 4 | 2.904 | 30.77 | 64 |
| 4 0 −2 | 2.805 | 31.88 | 93 |

Mean square displacements in S11 at 300 K, in the learned potential (Å²)
| Na | Ca | Cu | Br | Pd | Hg |
| --- | --- | --- | --- | --- | --- |
| 0.0361 | 0.0233 | 0.0574 | 0.0321 | 0.0208 | 0.0418 |

Limits and warnings
Texture, absorption, anomalous scattering and diffuse scattering are left out.
The peaks' angles have no error bar, since the learned potential's relaxed structure is too far from DFT's for their lines to be compared.
Neutrons are strongly absorbed by natural Hg, and that absorption is left out.
For these phonons DFT's structure of S11 was relaxed afresh in the learned potential, which changed it by 1.3% in volume and up to 0.61 Å in an atom's place. Only the thermal motion and expansion come from the result, which can differ from the search's structure too.
In S11 98% of the rms force at 300 K isn't harmonic, so its values at that temperature and above are rough.
For Cu in S11 51% of the rms force isn't harmonic at 100 K, so that element's motion is rough from there.
No separate long-range electric term is added to the phonons, so the splitting of longitudinal from transverse optical modes is missing at Γ and rough near it.
